# A search for the first reaction for S1: Y2Ta2Po

Its self-consistent runs, the preliminary ones and those for corrections included. Energies and band edges depend on the cutoff and k-points, and different programs and functionals share no zero. More runs aren't shown, and the results use them
| Program | Functional | Cutoff (eV) | Cell | Å³/atom | k-points | Energy (eV) | Pressure (GPa) | Largest force (eV/Å) |
| --- | --- | --- | --- | --- | --- | --- | --- | --- |
| VASP | r2scan+rvv10 (spin) | 500 | Ta30 | 18.439 | 5 | −1521.45746 |  | 0.0846 |
| VASP | r2scan+rvv10 | 600 | Ta30 | 18.267 | 7 | −1521.84155 | −0.011 | 0.0128 |
| VASP | r2scan+rvv10 (spin) | 500 | Ta30 | 18.267 | 12 | −1521.55462 |  | 0.0530 |
| VASP | r2scan+rvv10 | 500 | Ta30 | 18.267 | 12 | −1521.55464 |  | 0.0527 |
| VASP | r2scan+rvv10 | 600 | Ta30 | 18.267 | 18 | −1521.74567 | −0.029 | 0.0365 |
| VASP | r2scan+rvv10 (spin) | 500 | Y1N1 | 14.771 | 16 | −33.11920 |  | 0.0000 |
| VASP | r2scan+rvv10 | 600 | Y1N1 | 14.582 | 16 | −33.12254 | 0.204 | 0.0000 |
| VASP | r2scan+rvv10 | 600 | Y1N1 | 14.582 | 72 | −33.12867 | 0.083 | 0.0000 |
| VASP | r2scan+rvv10 | 600 | Y1N1 | 14.582 | 35 | −33.12814 | 0.101 | 0.0000 |
| VASP | r2scan+rvv10 (spin) | 500 | Y6N5 | 16.459 | 10 | −185.53887 |  | 0.1663 |
| VASP | r2scan+rvv10 | 600 | Y6N5 | 16.141 | 15 | −185.56054 | −0.007 | 0.0016 |
| VASP | r2scan+rvv10 (spin) | 500 | Y6N5 | 16.141 | 46 | −185.59655 |  | 0.0881 |
| VASP | r2scan+rvv10 | 500 | Y6N5 | 16.141 | 46 | −185.59655 |  | 0.0878 |
| VASP | r2scan+rvv10 | 600 | Y6N5 | 16.141 | 84 | −185.59920 | 0.016 | 0.0578 |
